# A search under pressure: Rb2Sr2AsN

DFT here is VASP in r²SCAN+rVV10.

S797 at 10 GPa, as DFT relaxed it:
P21/c; a 11.691, b 6.911, c 6.768, α 90.0, β 94.0, γ 90.0
Rb 4e 0.498 0.745 0.504
Rb 4e 0.694 0.493 0.266
Sr 4e 0.117 0.652 0.410
Sr 4e 0.895 0.819 0.517
As 4e 0.313 0.487 0.222
N 4e 0.962 0.442 0.258
Rb has 4 or 5 As/N at 3.17–3.50 Å; Sr has 4 As/N at 2.41–3.06 Å.

VASP's OSZICAR for S797 at 10 GPa, and the stress from its OUTCAR, to which the script adds a correction for the finite basis (the Pulay stress):
       N       E                     dE             d eps       ncg     rms          rms(c)
DAV:   1     0.418828886055E+04    0.41883E+04   -0.91885E+04  9210   0.493E+03
DAV:   2     0.958077232256E+03   -0.32302E+04   -0.29141E+04  5720   0.157E+03
DAV:   3    -0.307757606305E+03   -0.12658E+04   -0.11934E+04  6832   0.399E+02
DAV:   4    -0.487517332053E+03   -0.17976E+03   -0.17601E+03  7144   0.160E+02
DAV:   5    -0.501705757080E+03   -0.14188E+02   -0.14077E+02  7688   0.467E+01
DAV:   6    -0.503123168933E+03   -0.14174E+01   -0.14154E+01 10000   0.115E+01    0.129E+02
DAV:   7    -0.409704695577E+03    0.93418E+02   -0.21762E+01  6896   0.125E+01    0.851E+01
DAV:   8    -0.397199793646E+03    0.12505E+02   -0.13971E+01  7960   0.108E+01    0.803E+01
DAV:   9    -0.389880913495E+03    0.73189E+01   -0.18991E+01  7352   0.107E+01    0.559E+01
DAV:  10    -0.390025735780E+03   -0.14482E+00   -0.14927E+00  8456   0.409E+00    0.351E+01
DAV:  11    -0.390175522886E+03   -0.14979E+00   -0.35286E-01  9736   0.194E+00    0.251E+01
DAV:  12    -0.388017472830E+03    0.21581E+01   -0.60863E+00  6968   0.696E+00    0.169E+01
DAV:  13    -0.388266214560E+03   -0.24874E+00   -0.67435E-01  7128   0.287E+00    0.956E+00
DAV:  14    -0.388120533555E+03    0.14568E+00   -0.41741E-01  7584   0.165E+00    0.559E+00
DAV:  15    -0.388189001490E+03   -0.68468E-01   -0.50887E-01  7560   0.246E+00    0.408E+00
DAV:  16    -0.388181450316E+03    0.75512E-02   -0.29807E-01  6880   0.207E+00    0.322E+00
DAV:  17    -0.388188279012E+03   -0.68287E-02   -0.10097E-01  8032   0.802E-01    0.511E+00
DAV:  18    -0.388185988619E+03    0.22904E-02   -0.24164E-02  8400   0.593E-01    0.358E+00
DAV:  19    -0.388186348443E+03   -0.35982E-03   -0.13928E-02  7408   0.498E-01    0.585E-01
DAV:  20    -0.388187651754E+03   -0.13033E-02   -0.49556E-03  7296   0.242E-01    0.238E+00
DAV:  21    -0.388187514072E+03    0.13768E-03   -0.90122E-04  8296   0.964E-02    0.206E+00
DAV:  22    -0.388187593653E+03   -0.79581E-04   -0.21581E-03  8040   0.182E-01    0.107E+00
DAV:  23    -0.388187394441E+03    0.19921E-03   -0.15971E-03  7928   0.118E-01    0.592E-01
DAV:  24    -0.388187409516E+03   -0.15076E-04   -0.17705E-04  5400   0.340E-02    0.587E-01
DAV:  25    -0.388187365809E+03    0.43707E-04   -0.58319E-05  5424   0.244E-02    0.610E-01
DAV:  26    -0.388187395467E+03   -0.29658E-04   -0.12139E-04  7384   0.457E-02    0.189E-01
DAV:  27    -0.388187332809E+03    0.62657E-04   -0.38581E-04  6552   0.549E-02    0.684E-02
DAV:  28    -0.388187342335E+03   -0.95256E-05   -0.66057E-05  6528   0.236E-02    0.156E-01
DAV:  29    -0.388187344100E+03   -0.17648E-05   -0.24457E-06  3192   0.926E-03
   1 F= -.38818734E+03 E0= -.38818734E+03  d E =-.770566E-21
  in kB      96.79477    98.64340    98.65712     0.00000     0.00000     0.10977
  external pressure =       98.03 kB  Pullay stress =        0.00 kB

S1021 at 10 GPa, as DFT relaxed it:
P21/m; a 5.101, b 4.684, c 11.348, α 90.0, β 96.2, γ 90.0
Rb 2e 0.741 0.250 0.002
Rb 2e 0.282 0.250 0.188
Sr 2e 0.601 0.250 0.621
Sr 2e 0.842 0.250 0.388
As 2e 0.192 0.250 0.802
N 2e 0.298 0.250 0.441
Rb has 4 or 5 As/N at 2.87–3.56 Å; Sr has 3 or 4 As/N at 2.34–3.18 Å.

VASP's OSZICAR for S1021 at 10 GPa, and the stress from its OUTCAR, to which the script adds a correction for the finite basis (the Pulay stress):
       N       E                     dE             d eps       ncg     rms          rms(c)
DAV:   1    -0.195150680588E+03   -0.19515E+03   -0.12396E+01  3976   0.150E+01    0.379E+01
DAV:   2    -0.193857177471E+03    0.12935E+01   -0.73611E+00  4044   0.106E+01    0.194E+01
DAV:   3    -0.193824141254E+03    0.33036E-01   -0.13433E+00  4336   0.480E+00    0.899E+00
DAV:   4    -0.193779318464E+03    0.44823E-01   -0.18320E-01  4528   0.212E+00    0.251E+00
DAV:   5    -0.193780840924E+03   -0.15225E-02   -0.13037E-01  4512   0.101E+00    0.301E+00
DAV:   6    -0.193779410473E+03    0.14305E-02   -0.28415E-02  3904   0.743E-01    0.105E+00
DAV:   7    -0.193779102036E+03    0.30844E-03   -0.49716E-03  4224   0.318E-01    0.105E+00
DAV:   8    -0.193778968221E+03    0.13381E-03   -0.87080E-04  4656   0.134E-01    0.394E-01
DAV:   9    -0.193778944411E+03    0.23810E-04   -0.16005E-03  4392   0.139E-01    0.105E+00
DAV:  10    -0.193778938654E+03    0.57567E-05   -0.91468E-04  3856   0.107E-01    0.718E-01
DAV:  11    -0.193778897478E+03    0.41176E-04   -0.40087E-04  4344   0.812E-02    0.429E-02
DAV:  12    -0.193778898565E+03   -0.10870E-05   -0.22996E-05  2680   0.177E-02
   1 F= -.19377890E+03 E0= -.19377890E+03  d E =-.733434E-18
  in kB      99.73385    98.94128    99.72161     0.00000     0.00000    -0.00485
  external pressure =       99.47 kB  Pullay stress =        0.00 kB

P1 at 10 GPa, as DFT relaxed it:
P1; a 6.842, b 7.049, c 12.252, α 106.0, β 103.1, γ 90.7
Rb 0.247 0.499 0.005
Rb 0.755 0.494 0.001
Rb 0.901 0.170 0.795
Rb 0.428 0.628 0.800
Rb 0.069 0.816 0.200
Rb 0.598 0.362 0.197
Rb 0.572 0.872 0.623
Rb 0.755 0.983 0.000
Sr 0.421 0.125 0.395
Sr 0.665 0.424 0.611
Sr 0.074 0.718 0.598
Sr 0.935 0.267 0.393
Sr 0.828 0.814 0.387
Sr 0.163 0.193 0.616
Sr 0.246 0.999 0.001
Sr 0.355 0.599 0.387
As 0.548 0.858 0.177
As 0.954 0.678 0.822
As 0.416 0.146 0.837
As 0.091 0.301 0.180
N 0.787 0.108 0.537
N 0.197 0.912 0.449
N 0.280 0.445 0.536
N 0.733 0.538 0.452
Rb has 4 or 5 As/N at 2.76–3.71 Å; Sr has 4 As/N at 2.40–3.12 Å.

VASP's OSZICAR for P1 at 10 GPa, and the stress from its OUTCAR, to which the script adds a correction for the finite basis (the Pulay stress):
       N       E                     dE             d eps       ncg     rms          rms(c)
DAV:   1    -0.388284509043E+03   -0.38828E+03   -0.99486E+00  7184   0.118E+01    0.526E+01
DAV:   2    -0.387770463378E+03    0.51405E+00   -0.24037E+00  9400   0.585E+00    0.317E+01
DAV:   3    -0.387783558176E+03   -0.13095E-01   -0.52933E-01  8872   0.232E+00    0.249E+00
DAV:   4    -0.387779904473E+03    0.36537E-02   -0.90003E-02  9480   0.119E+00    0.322E+00
DAV:   5    -0.387780877942E+03   -0.97347E-03   -0.18545E-02 10544   0.359E-01    0.355E+00
DAV:   6    -0.387781005349E+03   -0.12741E-03   -0.15180E-03  9688   0.128E-01    0.391E+00
DAV:   7    -0.387781661267E+03   -0.65592E-03   -0.50220E-03  9000   0.199E-01    0.376E+00
DAV:   8    -0.387781453609E+03    0.20766E-03   -0.18179E-02  8960   0.453E-01    0.674E+00
DAV:   9    -0.387781774247E+03   -0.32064E-03   -0.22024E-03  7728   0.139E-01    0.816E+00
DAV:  10    -0.387783822400E+03   -0.20482E-02   -0.29062E-03  9296   0.162E-01    0.131E+01
DAV:  11    -0.387784502668E+03   -0.68027E-03   -0.44689E-04  9000   0.601E-02    0.143E+01
DAV:  12    -0.387782873683E+03    0.16290E-02   -0.11036E-03  8640   0.101E-01    0.103E+01
DAV:  13    -0.387780307247E+03    0.25664E-02   -0.14846E-02  9112   0.374E-01    0.103E+00
DAV:  14    -0.387780380584E+03   -0.73337E-04   -0.10820E-03  7800   0.996E-02    0.238E-01
DAV:  15    -0.387780415035E+03   -0.34451E-04   -0.23049E-04  7416   0.413E-02    0.558E-01
DAV:  16    -0.387780371497E+03    0.43538E-04   -0.17818E-04  7544   0.503E-02    0.124E-01
DAV:  17    -0.387780370587E+03    0.90985E-06   -0.28804E-05  5048   0.173E-02
   1 F= -.38778037E+03 E0= -.38778037E+03  d E =-.608965E-26
  in kB      98.38746    98.45720    99.04152    -0.24636     0.35332     0.18043
  external pressure =       98.63 kB  Pullay stress =        0.00 kB

S1 at 10 GPa, as DFT relaxed it:
C2/m; a 11.770, b 5.077, c 9.662, α 90.0, β 99.5, γ 90.0
Rb 4i 0.699 0.000 0.723
Rb 4i 0.871 0.000 0.448
Sr 4i 0.658 0.000 0.035
Sr 4i 0.526 0.500 0.176
As 4i 0.906 0.500 0.667
N 4i 0.645 0.500 0.988
Rb has 3 or 5 As/N at 3.09–3.76 Å; Sr has 4 As/N at 2.35–3.10 Å.

VASP's OSZICAR for S1 at 10 GPa, and the stress from its OUTCAR, to which the script adds a correction for the finite basis (the Pulay stress):
       N       E                     dE             d eps       ncg     rms          rms(c)
DAV:   1    -0.194302783080E+03   -0.19430E+03   -0.71893E+00  5733   0.120E+01    0.414E+01
DAV:   2    -0.193776234732E+03    0.52655E+00   -0.33425E+00  7924   0.837E+00    0.186E+01
DAV:   3    -0.193787269510E+03   -0.11035E-01   -0.50654E-01  7264   0.331E+00    0.893E+00
DAV:   4    -0.193768995279E+03    0.18274E-01   -0.91297E-02  8124   0.140E+00    0.186E+00
DAV:   5    -0.193769477045E+03   -0.48177E-03   -0.25980E-02  7195   0.556E-01    0.253E+00
DAV:   6    -0.193769474209E+03    0.28369E-05   -0.30650E-03  8020   0.315E-01    0.120E+00
DAV:   7    -0.193769502108E+03   -0.27899E-04   -0.73057E-04  7929   0.163E-01    0.539E-01
DAV:   8    -0.193769478661E+03    0.23446E-04   -0.89513E-05  6964   0.557E-02    0.427E-01
DAV:   9    -0.193769449680E+03    0.28981E-04   -0.98640E-05  6548   0.400E-02    0.171E-01
DAV:  10    -0.193769447561E+03    0.21189E-05   -0.69043E-06  4044   0.133E-02
   1 F= -.19376945E+03 E0= -.19376945E+03  d E =-.526393E-20
  in kB      99.50992    99.87203    98.94795     0.00000    -0.00000    -0.20372
  external pressure =       99.44 kB  Pullay stress =        0.00 kB

Rb3As at 10 GPa, as DFT relaxed it:
Fm-3m; a 7.541, b 7.541, c 7.541, α 90.0, β 90.0, γ 90.0
Rb 4a 0.000 0.000 0.000
Rb 8c 0.250 0.250 0.750
As 4b 0.500 0.000 0.000
Rb has 4 or 6 As at 3.27–3.77 Å.

VASP's OSZICAR for Rb3As at 10 GPa, and the stress from its OUTCAR, to which the script adds a correction for the finite basis (the Pulay stress):
       N       E                     dE             d eps       ncg     rms          rms(c)
DAV:   1    -0.625730624985E+02   -0.62573E+02   -0.10824E+00  1440   0.522E+00    0.980E+00
DAV:   2    -0.625642629609E+02    0.87995E-02   -0.78903E-02  1696   0.125E+00    0.867E+00
DAV:   3    -0.625648016833E+02   -0.53872E-03   -0.14880E-03  1552   0.184E-01    0.666E+00
DAV:   4    -0.625654512318E+02   -0.64955E-03   -0.30558E-03  1680   0.392E-01    0.191E+00
DAV:   5    -0.625654114801E+02    0.39752E-04   -0.24421E-04  1696   0.897E-02    0.699E-02
DAV:   6    -0.625654114757E+02    0.43292E-08   -0.15954E-05  1488   0.212E-02    0.323E-02
DAV:   7    -0.625654106297E+02    0.84609E-06   -0.15026E-06  1168   0.606E-03
   1 F= -.62565411E+02 E0= -.62565411E+02  d E =-.960236E-12
  in kB      99.68544    99.68544    99.68544    -0.00000     0.00000    -0.00000
  external pressure =       99.69 kB  Pullay stress =        0.00 kB

Sr3AsN at 10 GPa, as DFT relaxed it:
Pnma; a 6.823, b 9.724, c 6.815, α 90.0, β 90.0, γ 90.0
Sr 4c 0.994 0.750 0.057
Sr 8d 0.791 0.530 0.709
As 4c 0.469 0.250 0.005
N 4a 0.500 0.000 0.500
Sr has 4 or 5 As/N at 2.46–3.39 Å.

VASP's OSZICAR for Sr3AsN at 10 GPa, and the stress from its OUTCAR, to which the script adds a correction for the finite basis (the Pulay stress):
       N       E                     dE             d eps       ncg     rms          rms(c)
DAV:   1    -0.349034513137E+03   -0.34903E+03   -0.10196E+01  6216   0.146E+01    0.474E+01
DAV:   2    -0.348607556718E+03    0.42696E+00   -0.28138E+00  6304   0.106E+01    0.291E+01
DAV:   3    -0.348646885704E+03   -0.39329E-01   -0.98402E-01  6744   0.382E+00    0.595E+00
DAV:   4    -0.348596470419E+03    0.50415E-01   -0.21294E-01  6656   0.181E+00    0.207E+00
DAV:   5    -0.348599272100E+03   -0.28017E-02   -0.54212E-02  6704   0.943E-01    0.135E+00
DAV:   6    -0.348597416508E+03    0.18556E-02   -0.95228E-03  6728   0.536E-01    0.991E-02
DAV:   7    -0.348597433984E+03   -0.17476E-04   -0.89401E-04  6464   0.109E-01    0.468E-02
DAV:   8    -0.348597433226E+03    0.75788E-06   -0.42332E-05  5224   0.313E-02
   1 F= -.34859743E+03 E0= -.34859743E+03  d E =-.637681E-22
  in kB      98.82641    98.40872    99.18218     0.00000     0.00000     0.00000
  external pressure =       98.81 kB  Pullay stress =        0.00 kB

Sr3N2 at 10 GPa, as DFT relaxed it:
Ia-3; a 11.667, b 11.667, c 11.667, α 90.0, β 90.0, γ 90.0
Sr 48e 0.393 0.157 0.382
N 24d 0.046 0.500 0.250
N 8b 0.250 0.250 0.250
Sr has 4 N at 2.50–2.53 Å.

VASP's OSZICAR for Sr3N2 at 10 GPa, and the stress from its OUTCAR, to which the script adds a correction for the finite basis (the Pulay stress):
       N       E                     dE             d eps       ncg     rms          rms(c)
DAV:   1    -0.638313473267E+03   -0.63831E+03   -0.10772E+01  1888   0.123E+01    0.785E+01
DAV:   2    -0.638272408080E+03    0.41065E-01   -0.21518E-01  2440   0.180E+00    0.467E+01
DAV:   3    -0.638264721234E+03    0.76868E-02   -0.22220E-01  2056   0.141E+00    0.579E+00
DAV:   4    -0.638258617744E+03    0.61035E-02   -0.21912E-02  2480   0.544E-01    0.188E+00
DAV:   5    -0.638259019781E+03   -0.40204E-03   -0.26785E-03  2184   0.164E-01    0.240E+00
DAV:   6    -0.638258727490E+03    0.29229E-03   -0.12367E-03  2344   0.109E-01    0.861E-02
DAV:   7    -0.638258738888E+03   -0.11397E-04   -0.11418E-04  1872   0.350E-02
   1 F= -.63825874E+03 E0= -.63825874E+03  d E =-.141319E-33
  in kB      99.56763    99.56763    99.56763    -0.00000    -0.00000    -0.00000
  external pressure =       99.57 kB  Pullay stress =        0.00 kB
